# Thermal expansion and heat capacity: Mn5Co3F26, polymorph S61

The nominal charges in Mn5Co3F26 are Mn +4, Co +2 and F -1.

Thermal expansion and heat capacity of polymorph S61, from harmonic phonons in the learned potential
| At 300 K | Value | Error bar | The bar covers |
| --- | --- | --- | --- |
| Volume expansion, first order (10⁻⁶/K) | 51.9 | ±8.7 | supercell, mesh and strain; the two theories |
| Volume expansion, quasi-harmonic over volume (10⁻⁶/K) | 60.6 | ±9.0 | the two theories; the fit's range |
| Grüneisen parameter, αBV/Cv | 0.71 | ±0.12 | supercell, mesh and strain; the two theories |
| Cp (J/(K mol of atoms)) | 20.13 | ±0.07 | supercell, mesh and strain; the expansion's bar |
| Vibrational entropy (J/(K mol of atoms)) | 21.39 | ±0.02 | supercell, mesh and strain |
| Static bulk modulus (GPa) | 37.7 | ±0.1 | supercell, mesh and strain |
| Bulk modulus, quasi-harmonic over volume (GPa) | 32.9 | ±0.8 | the fit's range |
| Cp (J/(g K)) | 0.724 | ±0.003 | supercell, mesh and strain; the expansion's bar |
| Debye temperature of the hot limit, from the mean square frequency (K) | 698 | not calculated | nothing |

Linear expansion of S61 at 300 K, to first order (10⁻⁶/K)
| Run | Along a | Along b | Along c | Least principal value | Middle | Greatest |
| --- | --- | --- | --- | --- | --- | --- |
| Main | 24.7 | 13.5 | 14.0 | 8.2 | 18.7 | 25.1 |
| Repeated with other settings | 24.9 | 13.7 | 14.0 | 8.3 | 18.8 | 25.2 |

Against temperature
| T (K) | Volume expansion, first order (10⁻⁶/K) | Volume expansion, quasi-harmonic over volume (10⁻⁶/K) | Cp, first order (J/(g K)) | Bulk modulus, quasi-harmonic over volume (GPa) |
| --- | --- | --- | --- | --- |
| 100 | 26.6 | 29.3 | 0.317 | 35.6 |
| 200 | 44.7 | 50.1 | 0.589 | 34.3 |
| 300 | 51.9 | 60.6 | 0.724 | 32.9 |
| 400 | 55.3 | 67.7 | 0.795 | 31.4 |
| 600 | 58.1 | 79.5 | 0.861 | 28.2 |
| 900 | 59.5 | 101.0 | 0.903 | 23.0 |

Sources of the error bar on the first-order volume expansion of S61, added in quadrature
| Source | Arithmetic | Change (10⁻⁶/K) |
| --- | --- | --- |
| supercell, mesh and strain | 52.31 − 51.93 | 0.38 |
| the two theories | 60.62 − 51.93 | 8.69 |

Limits and warnings
No bar covers anharmonicity beyond the quasi-harmonic level or the functional's error.
The potential has no spins, so magnetic order, its heat capacity and its coupling to the lattice are left out.
No separate long-range electric term is added to the phonons, so the splitting of longitudinal from transverse optical modes is missing at Γ and rough near it.
Values above room temperature assume that the phase survives.

Wall time and hardware
The relaxation and the phonons at rest, under strain and at each volume, with their tests, in the learned potential, for S61 (34 atoms in the cell): 29 s on one H100 and 20 CPU cores, both shared with up to five other calculations.


The route over volume fits a parabola to the phonons' free energy and entropy. On the same volumes, other polynomials give:
| T (K) | Fit | Volume expansion (10⁻⁶/K) | Bulk modulus (GPa) |
| --- | --- | --- | --- |
| 900 | Parabola, as above | 101.0 | 23.0 |
| 900 | Cubic | 146.3 | 16.4 |
| 900 | Quartic | 177.0 | 13.6 |
So these quasi-harmonic values hang on the fit's order, which no bar covers. The higher orders also follow the noise more, so they
  don't replace the parabola's.